# A search for the first reaction for F1-1: K3Na7Li8Si6O3F36

Its self-consistent runs, the preliminary ones and those for corrections included. Energies and band edges depend on the cutoff and k-points, and different programs and functionals share no zero
| Program | Functional | Cutoff (eV) | Cell | Å³/atom | k-points | Energy (eV) | Pressure (GPa) | Largest force (eV/Å) |
| --- | --- | --- | --- | --- | --- | --- | --- | --- |
| VASP | r2scan+rvv10 (spin) | 500 | Li1F1 | 8.176 | 20 | −13.27824 |  | 0.0000 |
| VASP | r2scan+rvv10 | 600 | Li1F1 | 7.865 | 16 | −13.28396 | 0.098 | 0.0000 |
| VASP | r2scan+rvv10 | 600 | Li1F1 | 7.865 | 56 | −13.28395 | −0.220 | 0.0000 |
| VASP | r2scan+rvv10 (spin) | 500 | Na1F1 | 12.387 | 16 | −12.08489 |  | 0.0000 |
| VASP | r2scan+rvv10 | 600 | Na1F1 | 11.807 | 10 | −12.09076 | −0.020 | 0.0000 |
| VASP | r2scan+rvv10 | 600 | Na1F1 | 11.807 | 35 | −12.09080 | 0.127 | 0.0000 |
| VASP | r2scan+rvv10 (spin) | 500 | Si3O6 | 12.652 | 13 | −88.07432 |  | 0.0494 |
| VASP | r2scan+rvv10 | 600 | Si3O6 | 12.206 | 7 | −88.09408 | −0.076 | 0.0245 |
| VASP | r2scan+rvv10 | 600 | Si3O6 | 12.206 | 27 | −88.09413 | −0.070 | 0.0245 |
| VASP | r2scan+rvv10 (spin) | 500 | K4Si2F12 | 13.793 | 8 | −145.88964 |  | 0.0927 |
| VASP | r2scan+rvv10 | 600 | K4Si2F12 | 13.277 | 6 | −145.90133 | 0.106 | 0.0074 |
| VASP | r2scan+rvv10 | 600 | K4Si2F12 | 13.277 | 21 | −145.90154 | 0.073 | 0.0069 |
| VASP | r2scan+rvv10 | 600 | F1H1 | 975.000 | 1 | −9.02222 | 0.001 | 0.0003 |
| VASP | r2scan+rvv10 | 600 | F1H1 | 975.000 | 1 | −9.02222 | 0.001 | 0.0004 |
| VASP | r2scan+rvv10 (spin) | 500 | F2H2 | 8.729 | 34 | −19.13009 |  | 0.0816 |
| VASP | r2scan+rvv10 | 600 | F2H2 | 8.233 | 24 | −19.13858 | 0.003 | 0.0064 |
| VASP | r2scan+rvv10 | 600 | F2H2 | 8.233 | 111 | −19.13857 | −0.187 | 0.0071 |
| VASP | r2scan+rvv10 (spin) | 500 | H2F2 | 8.639 | 32 | −18.93168 |  | 0.0979 |
| VASP | r2scan+rvv10 | 600 | H2F2 | 8.306 | 26 | −18.95907 | −0.051 | 0.0144 |
| VASP | r2scan+rvv10 | 600 | H2F2 | 8.297 | 26 | −18.95912 | −0.020 | 0.0029 |
| VASP | r2scan+rvv10 | 600 | H2F2 | 8.297 | 117 | −18.95915 | −0.187 | 0.0029 |
| VASP | r2scan+rvv10 (spin) | 500 | H2F2 | 9.054 | 32 | −18.94244 |  | 0.0655 |
| VASP | r2scan+rvv10 | 600 | H2F2 | 8.271 | 26 | −18.95909 | 0.004 | 0.0004 |
| VASP | r2scan+rvv10 | 600 | H2F2 | 8.287 | 26 | −18.95884 | −0.005 | 0.0007 |
| VASP | r2scan+rvv10 | 600 | H2F2 | 8.287 | 117 | −18.95887 | −0.186 | 0.0006 |
| VASP | r2scan+rvv10 (spin) | 500 | H24O12 | 7.553 | 6 | −189.25167 |  | 0.1471 |
| VASP | r2scan+rvv10 | 600 | H24O12 | 7.623 | 6 | −189.36404 | 0.038 | 0.0119 |
| VASP | r2scan+rvv10 | 600 | H24O12 | 7.623 | 16 | −189.36342 | −0.243 | 0.0127 |
| VASP | r2scan+rvv10 (spin) | 500 | Li6Si3F18 | 9.631 | 10 | −193.22215 |  | 0.0430 |
| VASP | r2scan+rvv10 | 600 | Li6Si3F18 | 9.460 | 6 | −193.21027 | −0.025 | 0.0088 |
| VASP | r2scan+rvv10 | 600 | Li6Si3F18 | 9.460 | 19 | −193.21031 | −0.156 | 0.0083 |
| VASP | r2scan+rvv10 (spin) | 500 | K4Na4Si4F24 | 13.726 | 6 | −270.50140 |  | 0.0888 |
| VASP | r2scan+rvv10 | 600 | K4Na4Si4F24 | 12.989 | 6 | −270.53371 | −0.015 | 0.0204 |
| VASP | r2scan+rvv10 | 600 | K4Na4Si4F24 | 12.989 | 16 | −270.53481 | −0.020 | 0.0191 |
| VASP | r2scan+rvv10 | 600 | O1H2 | 650.000 | 1 | −15.06425 | −0.002 | 0.0013 |
| VASP | r2scan+rvv10 | 600 | O1H2 | 650.000 | 1 | −15.06426 | −0.002 | 0.0012 |
